# A search for the first reaction for S1: Ta3Al5Te12N2

Its self-consistent runs, the preliminary ones and those for corrections included. Energies and band edges depend on the cutoff and k-points, and different programs and functionals share no zero
| Program | Functional | Cutoff (eV) | Cell | Å³/atom | k-points | Energy (eV) | Pressure (GPa) | Largest force (eV/Å) |
| --- | --- | --- | --- | --- | --- | --- | --- | --- |
| VASP | r2scan+rvv10 (spin) | 500 | Al2N2 | 10.408 | 21 | −38.05245 |  | 0.0016 |
| VASP | r2scan+rvv10 | 600 | Al2N2 | 10.348 | 15 | −38.04971 | 0.057 | 0.0006 |
| VASP | r2scan+rvv10 | 600 | Al2N2 | 10.348 | 56 | −38.05494 | 0.065 | 0.0033 |
| VASP | r2scan+rvv10 (spin) | 500 | Al16Te24 | 34.931 | 3 | −733.38029 |  | 0.0715 |
| VASP | r2scan+rvv10 | 600 | Al16Te24 | 33.431 | 3 | −733.45529 | 0.019 | 0.0060 |
| VASP | r2scan+rvv10 | 600 | Al16Te24 | 33.431 | 8 | −733.56705 | 0.002 | 0.0239 |
| VASP | r2scan+rvv10 (spin) | 500 | Ta4Te12 | 29.323 | 6 | −511.01486 |  | 0.3734 |
| VASP | r2scan+rvv10 | 600 | Ta4Te12 | 27.647 | 6 | −511.23868 | −0.017 | 0.0194 |
| VASP | r2scan+rvv10 | 600 | Ta4Te12 | 27.647 | 26 | −511.19658 | 0.136 | 0.0947 |
| VASP | r2scan+rvv10 (spin) | 500 | Ta4Te12 | 27.647 | 20 | −511.16764 |  | 0.1150 |
| VASP | r2scan+rvv10 | 500 | Ta4Te12 | 27.647 | 20 | −511.16764 |  | 0.1148 |
| VASP | r2scan+rvv10 | 600 | Ta4Te12 | 27.647 | 35 | −511.19339 | 0.135 | 0.0945 |
| VASP | r2scan+rvv10 (spin) | 500 | Ta3Te6 | 28.478 | 9 | −307.29369 |  | 0.1103 |
| VASP | r2scan+rvv10 (spin) | 600 | Ta3Te6 | 26.796 | 13 | −307.39054 | 0.010 | 0.0181 |
| VASP | r2scan+rvv10 (spin) | 600 | Ta3Te6 | 26.796 | 13 | −307.39055 | 0.007 | 0.0176 |
| VASP | r2scan+rvv10 (spin) | 500 | Ta3Te6 | 26.796 | 35 | −307.34752 |  | 0.1143 |
| VASP | r2scan+rvv10 | 500 | Ta3Te6 | 26.796 | 35 | −307.34752 |  | 0.1135 |
| VASP | r2scan+rvv10 | 600 | Ta3Te6 | 26.796 | 64 | −307.36762 | 0.099 | 0.1019 |
| VASP | r2scan+rvv10 | 600 | Ta3Te6 | 26.804 | 64 | −307.37714 | −0.033 | 0.0131 |
| VASP | r2scan+rvv10 (spin) | 500 | Al2Ag2Te4 | 30.687 | 6 | −154.96716 |  | 0.0404 |
| VASP | r2scan+rvv10 | 600 | Al2Ag2Te4 | 30.455 | 5 | −154.81051 | −0.004 | 0.0007 |
| VASP | r2scan+rvv10 | 600 | Al2Ag2Te4 | 30.455 | 12 | −155.02476 | −0.204 | 0.1035 |
| VASP | r2scan+rvv10 (spin) | 500 | Al5Ag1Te8 | 31.447 | 6 | −260.72932 |  | 0.0882 |
| VASP | r2scan+rvv10 | 600 | Al5Ag1Te8 | 31.675 | 4 | −260.29497 | −0.048 | 0.0121 |
| VASP | r2scan+rvv10 | 600 | Al5Ag1Te8 | 31.675 | 12 | −260.76457 | −0.335 | 0.0958 |
